# Thermal expansion and heat capacity: BaEuZnBr6, polymorph S272

The nominal charges in BaEuZnBr6 are Ba +2, Eu +2, Zn +2 and Br -1.

Thermal expansion and heat capacity of polymorph S272, from harmonic phonons in the learned potential
| At 300 K | Value | Error bar | The bar covers |
| --- | --- | --- | --- |
| Volume expansion, first order (10⁻⁶/K) | 66.9 | ±13.4 | supercell, mesh and strain; the two theories |
| Volume expansion, quasi-harmonic over volume (10⁻⁶/K) | 80.3 | ±13.4 | the two theories; the fit's range |
| Grüneisen parameter, αBV/Cv | 1.40 | ±0.28 | supercell, mesh and strain; the two theories |
| Cp (J/(K mol of atoms)) | 25.05 | ±0.29 | supercell, mesh and strain; the expansion's bar |
| Vibrational entropy (J/(K mol of atoms)) | 46.98 | ±0.06 | supercell, mesh and strain |
| Static bulk modulus (GPa) | 26.1 | ±0.1 | supercell, mesh and strain |
| Bulk modulus, quasi-harmonic over volume (GPa) | 22.2 | ±0.1 | the fit's range |
| Cp (J/(g K)) | 0.270 | ±0.003 | supercell, mesh and strain; the expansion's bar |
| Debye temperature of the hot limit, from the mean square frequency (K) | 214 | not calculated | nothing |

Linear expansion of S272 at 300 K, to first order (10⁻⁶/K)
| Run | Along a | Along b | Along c | Least principal value | Middle | Greatest |
| --- | --- | --- | --- | --- | --- | --- |
| Main | 26.0 | 28.4 | 12.8 | 12.0 | 23.5 | 31.4 |
| Repeated with other settings | 25.5 | 28.5 | 13.5 | 12.6 | 23.3 | 31.4 |

Against temperature
| T (K) | Volume expansion, first order (10⁻⁶/K) | Volume expansion, quasi-harmonic over volume (10⁻⁶/K) | Cp, first order (J/(g K)) | Bulk modulus, quasi-harmonic over volume (GPa) |
| --- | --- | --- | --- | --- |
| 100 | 57.9 | 61.7 | 0.223 | 24.8 |
| 200 | 65.3 | 73.6 | 0.260 | 23.5 |
| 300 | 66.9 | 80.3 | 0.270 | 22.2 |
| 400 | 67.5 | 86.9 | 0.276 | 20.8 |
| 600 | 68.0 | none | 0.283 | none |

Sources of the error bar on the first-order volume expansion of S272, added in quadrature
| Source | Arithmetic | Change (10⁻⁶/K) |
| --- | --- | --- |
| supercell, mesh and strain | 67.34 − 66.92 | 0.42 |
| the two theories | 80.32 − 66.92 | 13.40 |

Limits and warnings
No bar covers anharmonicity beyond the quasi-harmonic level or the functional's error.
The potential has no spins, so magnetic order, its heat capacity and its coupling to the lattice are left out.
In S272 45% of the rms force at 600 K isn't harmonic, so its values at that temperature and above are rough.
For Eu in S272 47% of the rms force isn't harmonic at 300 K, so that element's motion is rough from there.
No separate long-range electric term is added to the phonons, so the splitting of longitudinal from transverse optical modes is missing at Γ and rough near it.
Values above room temperature assume that the phase survives.

Wall time and hardware
The relaxation and the phonons at rest, under strain and at each volume, with their tests, in the learned potential, for S272 (36 atoms in the cell): 11 s on one H100 and 20 CPU cores, both shared with up to five other calculations.
